# Thermodynamic integration for F1-1: Rb3Li2Tl2Ag2Sb9O27

Its self-consistent runs, the preliminary ones and those for corrections included. Energies and band edges depend on the cutoff and k-points, and different programs and functionals share no zero
| Program | Functional | Cutoff (eV) | Cell | Å³/atom | k-points | Energy (eV) | Pressure (GPa) | Largest force (eV/Å) |
| --- | --- | --- | --- | --- | --- | --- | --- | --- |
| VASP | r2scan+rvv10 | 600 | Rb3Li2Tl2Ag2Sb9O27 | 14.246 | 10 | −650.15448 | 0.119 | 0.0326 |
| VASP | r2scan+rvv10 | 600 | Rb6Li4Tl4Ag4Sb18O54 | 17.747 | 3 | −1259.08867 | 0.551 | 5.5574 |
| VASP | r2scan+rvv10 | 600 | Rb6Li4Tl4Ag4Sb18O54 | 15.985 | 3 | −1270.82072 | −1.984 | 8.9481 |
| VASP | r2scan+rvv10 | 600 | Rb3Li2Tl2Ag2Sb9O27 | 15.220 | 6 | −641.35926 | −1.548 | 5.5201 |
| VASP | r2scan+rvv10 | 600 | Rb6Li4Tl4Ag4Sb18O54 | 14.412 | 3 | −1295.32166 | −0.073 | 3.4250 |
| VASP | r2scan+rvv10 | 600 | Rb6Li4Tl4Ag4Sb18O54 | 14.624 | 3 | −1278.54343 | 2.687 | 6.2360 |
| VASP | r2scan+rvv10 | 600 | Rb6Li4Tl4Ag4Sb18O54 | 17.872 | 3 | −1260.72417 | −2.049 | 8.6997 |
| VASP | r2scan+rvv10 | 600 | Rb3Li2Tl2Ag2Sb9O27 | 16.092 | 6 | −636.76418 | −5.293 | 5.6749 |
| VASP | r2scan+rvv10 | 600 | Rb6Li4Tl4Ag4Sb18O54 | 15.107 | 3 | −1283.26467 | −0.369 | 6.9372 |
| VASP | r2scan+rvv10 | 600 | Rb6Li4Tl4Ag4Sb18O54 | 23.981 | 3 | −1233.53904 | −3.613 | 8.4225 |
| VASP | r2scan+rvv10 | 600 | Rb6Li4Tl4Ag4Sb18O54 | 15.389 | 3 | −1285.79311 | −2.097 | 6.1941 |
| VASP | r2scan+rvv10 | 600 | Rb3Li2Tl2Ag2Sb9O27 | 14.641 | 6 | −647.51139 | −2.822 | 3.1699 |
| VASP | r2scan+rvv10 | 600 | Rb6Li4Tl4Ag4Sb18O54 | 14.636 | 3 | −1288.36730 | 0.470 | 6.2446 |
| VASP | r2scan+rvv10 | 600 | Rb6Li4Tl4Ag4Sb18O54 | 15.394 | 3 | −1276.08994 | −2.654 | 6.0923 |
